# A search for the whole electrode reaction for S64: NaLi6Cr8CuO28

Its self-consistent runs, the preliminary ones and those for corrections included. Energies and band edges depend on the cutoff and k-points, and different programs and functionals share no zero
| Program | Functional | Cutoff (eV) | Cell | Å³/atom | k-points | Energy (eV) | Pressure (GPa) | Largest force (eV/Å) |
| --- | --- | --- | --- | --- | --- | --- | --- | --- |
| VASP | r2scan+rvv10 (spin) | 500 | Cr2O4 | 9.446 | 15 | −69.44684 |  | 0.5802 |
| VASP | r2scan+rvv10 (spin) | 600 | Cr2O4 | 9.347 | 24 | −69.55404 | 0.159 | 0.0104 |
| VASP | r2scan+rvv10 | 500 | Cr2O4 | 9.347 | 36 | −67.06453 |  | 0.4733 |
| VASP | r2scan+rvv10 (spin) | 500 | Cr2O4 | 9.347 | 36 | −69.50842 |  | 0.0402 |
| VASP | r2scan+rvv10 (spin) | 500 | Cr2O4 | 9.347 | 36 | −69.07031 |  | 0.0189 |
| VASP | r2scan+rvv10 (spin) | 500 | Cr4O8 | 9.347 | 27 | −138.33828 |  | 0.5509 |
| VASP | r2scan+rvv10 (spin) | 500 | Cr2O4 | 9.347 | 36 | −69.50250 |  | 0.0164 |
| VASP | r2scan+rvv10 (spin) | 500 | Cr4O8 | 9.347 | 28 | −138.38355 |  | 0.1858 |
| VASP | r2scan+rvv10 (spin) | 500 | Cr4O8 | 9.347 | 20 | −138.32255 |  | 0.5496 |
| VASP | r2scan+rvv10 (spin) | 500 | Cr2O4 | 10.667 | 33 | −68.79815 |  | 0.2760 |
| VASP | r2scan+rvv10 (spin) | 500 | Cr2O4 | 10.667 | 33 | −68.33418 |  | 0.6252 |
| VASP | r2scan+rvv10 (spin) | 500 | Cr4O8 | 10.667 | 18 | −136.88034 |  | 0.5671 |
| VASP | r2scan+rvv10 (spin) | 600 | Cr4O8 | 9.329 | 15 | −138.52762 | 0.012 | 0.0085 |
| VASP | r2scan+rvv10 (spin) | 600 | Cr2O4 | 9.347 | 90 | −69.55144 | 0.165 | 0.0389 |
| VASP | r2scan+rvv10 (spin) | 600 | Cr4O8 | 9.329 | 50 | −138.52613 | 0.019 | 0.0126 |
| VASP | r2scan+rvv10 (spin) | 500 | Cr2Cu2O8 | 11.784 | 12 | −117.66604 |  | 0.3391 |
| VASP | r2scan+rvv10 (spin) | 600 | Cr2Cu2O8 | 11.363 | 18 | −117.73341 | −0.039 | 0.0259 |
| VASP | r2scan+rvv10 | 500 | Cr2Cu2O8 | 11.363 | 32 | −117.34737 |  | 0.2234 |
| VASP | r2scan+rvv10 (spin) | 500 | Cr2Cu2O8 | 11.363 | 32 | −117.71003 |  | 0.0407 |
| VASP | r2scan+rvv10 (spin) | 500 | Cr2Cu2O8 | 11.363 | 32 | −117.71237 |  | 0.3214 |
| VASP | r2scan+rvv10 (spin) | 500 | Cr2Cu2O8 | 11.363 | 32 | −117.71005 |  | 0.0414 |
| VASP | r2scan+rvv10 (spin) | 500 | Cr4Cu4O16 | 11.363 | 22 | −235.30461 |  | 0.0439 |
| VASP | r2scan+rvv10 (spin) | 500 | Cr2Cu2O8 | 12.967 | 24 | −116.40309 |  | 2.3623 |
| VASP | r2scan+rvv10 (spin) | 500 | Cr2Cu2O8 | 12.967 | 24 | −116.38290 |  | 2.1810 |
| VASP | r2scan+rvv10 (spin) | 500 | Cr2Cu2O8 | 12.967 | 24 | −116.40309 |  | 2.3639 |
| VASP | r2scan+rvv10 (spin) | 600 | Cr2Cu2O8 | 11.459 | 12 | −117.76580 | −0.053 | 0.0131 |
| VASP | r2scan+rvv10 (spin) | 600 | Cr2Cu2O8 | 11.459 | 32 | −117.76660 | −0.052 | 0.0125 |
| VASP | r2scan+rvv10 (spin) | 500 | Li12Cr6O24 | 12.686 | 6 | −376.55253 |  | 0.2661 |
| VASP | r2scan+rvv10 | 600 | Li12Cr6O24 | 12.293 | 4 | −376.80298 | 0.001 | 0.0077 |
| VASP | r2scan+rvv10 | 600 | Li12Cr6O24 | 12.293 | 12 | −376.80164 | −0.055 | 0.0204 |
| VASP | r2scan+rvv10 (spin) | 500 | Li8Cr8O28 | 12.017 | 6 | −413.57593 |  | 0.5898 |
| VASP | r2scan+rvv10 | 600 | Li8Cr8O28 | 11.197 | 4 | −414.15874 | −0.019 | 0.0289 |
| VASP | r2scan+rvv10 | 600 | Li8Cr8O28 | 11.197 | 17 | −414.15630 | −0.060 | 0.0321 |
| VASP | r2scan+rvv10 (spin) | 500 | Na8Cr8O28 | 14.284 | 7 | −406.46930 |  | 0.4384 |
| VASP | r2scan+rvv10 | 600 | Na8Cr8O28 | 13.567 | 6 | −406.82836 | 0.008 | 0.0196 |
| VASP | r2scan+rvv10 | 600 | Na8Cr8O28 | 13.567 | 19 | −406.82998 | 0.039 | 0.0199 |
| VASP | r2scan+rvv10 (spin) | 500 | Cr2O4 | 9.441 | 15 | −69.49959 |  | 0.0066 |
| VASP | r2scan+rvv10 (spin) | 600 | Cr2O4 | 9.351 | 24 | −69.55397 | 0.070 | 0.0089 |
| VASP | r2scan+rvv10 | 500 | Cr2O4 | 9.351 | 36 | −67.06224 |  | 0.4784 |
| VASP | r2scan+rvv10 (spin) | 500 | Cr2O4 | 9.351 | 36 | −69.50834 |  | 0.0333 |
| VASP | r2scan+rvv10 (spin) | 500 | Cr2O4 | 9.351 | 36 | −69.07006 |  | 0.0233 |
| VASP | r2scan+rvv10 (spin) | 500 | Cr4O8 | 9.351 | 18 | −138.33702 |  | 0.5544 |
| VASP | r2scan+rvv10 (spin) | 500 | Cr2O4 | 9.351 | 36 | −69.50260 |  | 0.0087 |
| VASP | r2scan+rvv10 (spin) | 500 | Cr4O8 | 9.351 | 28 | −138.38333 |  | 0.1787 |
| VASP | r2scan+rvv10 (spin) | 500 | Cr4O8 | 9.351 | 20 | −138.32241 |  | 0.5362 |
| VASP | r2scan+rvv10 (spin) | 500 | Cr2O4 | 10.671 | 33 | −68.79477 |  | 0.2730 |
| VASP | r2scan+rvv10 (spin) | 500 | Cr2O4 | 10.671 | 33 | −68.33126 |  | 0.6328 |
| VASP | r2scan+rvv10 (spin) | 500 | Cr4O8 | 10.671 | 18 | −136.87305 |  | 0.5643 |
| VASP | r2scan+rvv10 (spin) | 600 | Cr2O4 | 9.351 | 90 | −69.55148 | 0.059 | 0.0321 |
| VASP | r2scan+rvv10 (spin) | 500 | Li4Cr4O14 | 13.058 | 9 | −206.85701 |  | 0.4272 |
| VASP | r2scan+rvv10 | 600 | Li4Cr4O14 | 12.621 | 6 | −207.03394 | −0.110 | 0.0251 |
| VASP | r2scan+rvv10 | 600 | Li4Cr4O14 | 12.621 | 24 | −207.03532 | −0.237 | 0.0273 |
| VASP | r2scan+rvv10 (spin) | 500 | Na4Cr4O14 | 14.420 | 14 | −203.07774 |  | 0.5308 |
| VASP | r2scan+rvv10 | 600 | Na4Cr4O14 | 13.364 | 7 | −203.35813 | −0.019 | 0.0157 |
| VASP | r2scan+rvv10 | 600 | Na4Cr4O14 | 13.364 | 38 | −203.35886 | −0.043 | 0.0163 |
| VASP | r2scan+rvv10 (spin) | 500 | Cu7Li1 | 11.500 | 26 | −77.95691 |  | 0.1118 |
| VASP | r2scan+rvv10 | 600 | Cu7Li1 | 11.353 | 50 | −77.89188 | 0.093 | 0.0103 |
| VASP | r2scan+rvv10 (spin) | 500 | Cu7Li1 | 11.353 | 146 | −77.91966 |  | 0.0197 |
| VASP | r2scan+rvv10 | 500 | Cu7Li1 | 11.353 | 146 | −77.91966 |  | 0.0212 |
| VASP | r2scan+rvv10 | 600 | Cu7Li1 | 11.353 | 272 | −77.86855 | −0.115 | 0.0181 |
| VASP | r2scan+rvv10 (spin) | 500 | Li2O1 | 7.961 | 16 | −19.90133 |  | 0.0000 |
| VASP | r2scan+rvv10 | 600 | Li2O1 | 7.968 | 10 | −19.90801 | 0.002 | 0.0000 |
| VASP | r2scan+rvv10 | 600 | Li2O1 | 7.968 | 35 | −19.90823 | 0.003 | 0.0000 |
| VASP | r2scan+rvv10 (spin) | 500 | Cr1 | 11.287 | 29 | −16.23287 |  | 0.0000 |
| VASP | r2scan+rvv10 | 600 | Cr1 | 11.220 | 72 | −16.24287 | 0.276 | 0.0000 |
| VASP | r2scan+rvv10 (spin) | 500 | Cr1 | 11.220 | 145 | −16.23007 |  | 0.0000 |
| VASP | r2scan+rvv10 | 500 | Cr1 | 11.220 | 145 | −16.23007 |  | 0.0000 |
| VASP | r2scan+rvv10 (spin) | 500 | Cr2 | 11.220 | 85 | −32.76103 |  | 0.0000 |
| VASP | r2scan+rvv10 (spin) | 500 | Cr2 | 11.220 | 333 | −32.45918 |  | 0.0000 |
| VASP | r2scan+rvv10 (spin) | 500 | Cr4 | 11.220 | 45 | −64.91827 |  | 0.0000 |
| VASP | r2scan+rvv10 (spin) | 500 | Cr4 | 11.220 | 115 | −64.92089 |  | 0.0012 |
| VASP | r2scan+rvv10 (spin) | 500 | Cr1 | 12.804 | 120 | −16.06865 |  | 0.0000 |
| VASP | r2scan+rvv10 (spin) | 500 | Cr2 | 12.804 | 70 | −32.92302 |  | 0.0000 |
| VASP | r2scan+rvv10 (spin) | 500 | Cr1 | 12.804 | 125 | −16.07335 |  | 0.0000 |
| VASP | r2scan+rvv10 (spin) | 600 | Cr2 | 12.816 | 44 | −32.94924 | −0.128 | 0.0000 |
| VASP | r2scan+rvv10 (spin) | 600 | Cr2 | 12.816 | 168 | −32.94985 | −0.246 | 0.0000 |
| VASP | r2scan+rvv10 (spin) | 500 | Cr1 | 12.816 | 120 | −16.06648 |  | 0.0000 |
| VASP | r2scan+rvv10 (spin) | 500 | Cr2 | 12.816 | 70 | −32.92280 |  | 0.0000 |
| VASP | r2scan+rvv10 (spin) | 500 | Cr1 | 12.816 | 125 | −16.07104 |  | 0.0000 |
| VASP | r2scan+rvv10 (spin) | 500 | Cr2 | 12.816 | 333 | −32.14677 |  | 0.0000 |
| VASP | r2scan+rvv10 (spin) | 500 | Cr1 | 12.816 | 145 | −16.07359 |  | 0.0000 |
| VASP | r2scan+rvv10 (spin) | 500 | Cu1 | 11.454 | 20 | −10.59247 |  | 0.0000 |
| VASP | r2scan+rvv10 | 600 | Cu1 | 11.268 | 72 | −10.54407 | −0.086 | 0.0000 |
| VASP | r2scan+rvv10 (spin) | 500 | Cu1 | 11.268 | 120 | −10.55269 |  | 0.0000 |
| VASP | r2scan+rvv10 | 500 | Cu1 | 11.268 | 120 | −10.55269 |  | 0.0000 |
| VASP | r2scan+rvv10 | 600 | Cu1 | 11.268 | 286 | −10.54507 | 0.047 | 0.0000 |
| VASP | r2scan+rvv10 (spin) | 500 | Na4 | 37.219 | 10 | −13.22443 |  | 0.0000 |
| VASP | r2scan+rvv10 | 600 | Na4 | 37.002 | 14 | −13.13524 | −0.003 | 0.0000 |
| VASP | r2scan+rvv10 | 600 | Na4 | 37.002 | 72 | −13.11468 | 0.024 | 0.0000 |
